# Searches of neighbouring compositions: Zn3Ga8Co

DFT here is VASP in r²SCAN+rVV10. “The potential” is a learned interatomic potential.

ZnGa15Co2, as DFT relaxed it:
Pm; a 6.492, b 7.763, c 6.545, α 90.0, β 117.4, γ 90.0
Zn 1b 0.511 0.500 0.869
Ga 2c 0.310 0.195 0.670
Ga 2c 0.009 0.194 0.966
Ga 2c 0.483 0.254 0.133
Ga 2c 0.952 0.693 0.318
Ga 1a 0.746 0.000 0.101
Ga 2c 0.651 0.305 0.613
Ga 1a 0.449 0.000 0.402
Ga 1a 0.928 0.000 0.585
Ga 1b 0.033 0.500 0.700
Ga 1b 0.219 0.500 0.183
Co 1b 0.659 0.500 0.326
Co 1a 0.306 0.000 0.965
Zn has 8 neighbours at 2.64–2.77 Å; Ga has 5 to 9 neighbours at 2.28–3.00 Å; Co has 9 neighbours at 2.28–2.69 Å.

The relaxation of ZnGa15Co2 on the coarser k-mesh, printed by the script:
step   energy/eV  volume/Å³  force/(eV/Å)  pressure/GPa  cycles
   1  -202.21911    301.753         0.169        -2.849      48
   2  -202.28746    295.758        0.1685         -1.22      27
   3  -202.34007    292.948        0.0548        -0.126      19
   4   -202.3406    292.207        0.0464         0.442      15
   5  -202.34305    293.159        0.0192        -0.259      15
   6  -202.34387    292.736        0.0136        -0.193      15
   7  -202.34348    292.142        0.0113         0.062      15
   8  -202.34392     292.45        0.0045         0.124      16
   9  -202.25099    301.354        0.1585        -2.502      18
  10  -202.34383     292.93        0.0106        -0.158      22
  11  -202.34413    292.734        0.0061        -0.058      16

VASP's OSZICAR for ZnGa15Co2, on the final 6×6×5 k-mesh:
DAV:   4    -0.202394185793E+03   -0.32267E+00   -0.31167E+00 31329   0.170E+01    0.659E+00
DAV:   5    -0.202452872591E+03   -0.58687E-01   -0.37131E-01 34398   0.311E+00    0.910E+00
DAV:   6    -0.202395076018E+03    0.57797E-01   -0.22364E-01 28998   0.885E+00    0.798E+00
DAV:   7    -0.202411728123E+03   -0.16652E-01   -0.13377E-01 26856   0.345E+00    0.787E+00
DAV:   8    -0.202417806398E+03   -0.60783E-02   -0.62909E-02 32103   0.121E+00    0.809E+00
DAV:   9    -0.202422651435E+03   -0.48450E-02   -0.36810E-02 32994   0.828E-01    0.850E+00
DAV:  10    -0.202414124395E+03    0.85270E-02   -0.13662E-02 32391   0.127E+00    0.110E+01
DAV:  11    -0.202425944596E+03   -0.11820E-01   -0.37980E-02 33759   0.979E-01    0.853E+00
DAV:  12    -0.202429188321E+03   -0.32437E-02   -0.11853E-02 29070   0.487E-01    0.788E+00
DAV:  13    -0.202430797663E+03   -0.16093E-02   -0.96533E-03 32490   0.337E-01    0.822E+00
DAV:  14    -0.202431129769E+03   -0.33211E-03   -0.34401E-03 27162   0.261E-01    0.834E+00
DAV:  15    -0.202432519503E+03   -0.13897E-02   -0.37153E-03 24327   0.244E-01    0.847E+00
DAV:  16    -0.202432948763E+03   -0.42926E-03   -0.12537E-03 22050   0.155E-01    0.842E+00
DAV:  17    -0.202433719339E+03   -0.77058E-03   -0.12100E-03 19764   0.143E-01    0.844E+00
DAV:  18    -0.202434483644E+03   -0.76430E-03   -0.77941E-04 18909   0.136E-01    0.820E+00
DAV:  19    -0.202435155988E+03   -0.67234E-03   -0.12095E-03 24345   0.126E-01    0.785E+00
DAV:  20    -0.202435085809E+03    0.70179E-04   -0.40762E-04 17865   0.116E-01    0.799E+00
DAV:  21    -0.202434332852E+03    0.75296E-03   -0.37818E-03 31716   0.430E-01    0.578E+00
DAV:  22    -0.202434611824E+03   -0.27897E-03   -0.10470E-03 26352   0.150E-01    0.600E+00
DAV:  23    -0.202433184232E+03    0.14276E-02   -0.86852E-04 26145   0.168E-01    0.491E+00
DAV:  24    -0.202432050323E+03    0.11339E-02   -0.40832E-04 27171   0.120E-01    0.426E+00
DAV:  25    -0.202427325336E+03    0.47250E-02   -0.66053E-04 29700   0.292E-01    0.165E+00
DAV:  26    -0.202424223435E+03    0.31019E-02   -0.23044E-03 30402   0.286E-01    0.115E+00
DAV:  27    -0.202424376301E+03   -0.15287E-03   -0.65580E-04 29124   0.118E-01    0.114E+00
DAV:  28    -0.202424419481E+03   -0.43180E-04   -0.27920E-04 21159   0.800E-02    0.130E+00
DAV:  29    -0.202424547817E+03   -0.12834E-03   -0.70642E-05 17505   0.542E-02    0.116E+00
DAV:  30    -0.202424465928E+03    0.81889E-04   -0.15059E-05 15057   0.356E-02    0.120E+00
DAV:  31    -0.202422965309E+03    0.15006E-02   -0.10639E-03 27531   0.245E-01    0.250E+00
DAV:  32    -0.202422167604E+03    0.79770E-03   -0.90489E-04 26019   0.417E-01    0.173E+00
DAV:  33    -0.202422578914E+03   -0.41131E-03   -0.28928E-03 27135   0.628E-01    0.573E-01
DAV:  34    -0.202422152040E+03    0.42687E-03   -0.11091E-03 26928   0.221E-01    0.456E-01
DAV:  35    -0.202421745944E+03    0.40610E-03   -0.13089E-04 25812   0.136E-01    0.598E-01
DAV:  36    -0.202420947379E+03    0.79857E-03   -0.52969E-04 22689   0.191E-01    0.171E+00
DAV:  37    -0.202421456292E+03   -0.50891E-03   -0.24392E-04 19980   0.196E-01    0.791E-01
DAV:  38    -0.202421295059E+03    0.16123E-03   -0.19846E-04 23580   0.237E-01    0.917E-01
DAV:  39    -0.202421483985E+03   -0.18893E-03   -0.16907E-04 30951   0.106E-01    0.677E-01
DAV:  40    -0.202421459070E+03    0.24915E-04   -0.20101E-05 15102   0.338E-02    0.696E-01
DAV:  41    -0.202421384180E+03    0.74890E-04   -0.59699E-06 13167   0.614E-02    0.789E-01
DAV:  42    -0.202421219393E+03    0.16479E-03   -0.73558E-05 24219   0.152E-01    0.106E+00
DAV:  43    -0.202421182489E+03    0.36904E-04   -0.71554E-05 24759   0.135E-01    0.120E+00
DAV:  44    -0.202421060877E+03    0.12161E-03   -0.19634E-04 24615   0.102E-01    0.170E+00
DAV:  45    -0.202421050298E+03    0.10579E-04   -0.82830E-05 22671   0.779E-02    0.174E+00
DAV:  46    -0.202421019400E+03    0.30899E-04   -0.50437E-05 18099   0.705E-02    0.189E+00
DAV:  47    -0.202420957697E+03    0.61702E-04   -0.34883E-04 23346   0.264E-01    0.230E+00
DAV:  48    -0.202421138229E+03   -0.18053E-03   -0.22782E-04 21861   0.137E-01    0.127E+00
DAV:  49    -0.202421384256E+03   -0.24603E-03   -0.34574E-04 24444   0.124E-01    0.701E-01
DAV:  50    -0.202421318423E+03    0.65833E-04   -0.11416E-04 23643   0.834E-02    0.788E-01
DAV:  51    -0.202421704704E+03   -0.38628E-03   -0.25637E-04 25560   0.120E-01    0.151E-01
DAV:  52    -0.202421906983E+03   -0.20228E-03   -0.15175E-04 21015   0.645E-02    0.196E-01
DAV:  53    -0.202421901696E+03    0.52864E-05   -0.63772E-05 19854   0.628E-02    0.225E-01
DAV:  54    -0.202421845595E+03    0.56101E-04   -0.17839E-05 16803   0.439E-02    0.182E-01
DAV:  55    -0.202421744633E+03    0.10096E-03   -0.50163E-06 13536   0.438E-02    0.911E-02
DAV:  56    -0.202421732129E+03    0.12504E-04   -0.48032E-06 13374   0.416E-02    0.891E-02
DAV:  57    -0.202421862919E+03   -0.13079E-03   -0.12294E-05 14967   0.599E-02    0.220E-01
DAV:  58    -0.202421785150E+03    0.77768E-04   -0.57908E-06 13572   0.391E-02    0.151E-01
DAV:  59    -0.202421692535E+03    0.92616E-04   -0.37669E-06 11754   0.383E-02    0.643E-02
DAV:  60    -0.202421645401E+03    0.47133E-04   -0.44528E-06 11610   0.370E-02    0.215E-02
DAV:  61    -0.202421623114E+03    0.22288E-04   -0.46953E-06 11466   0.407E-02    0.283E-03
DAV:  62    -0.202421625755E+03   -0.26409E-05   -0.37196E-06 11070   0.338E-02
   1 F= -.20242163E+03 E0= -.20240851E+03  d E =-.262232E-01

Ga13Co2, as DFT relaxed it:
C2/m; a 6.697, b 11.367, c 7.079, α 90.0, β 116.2, γ 90.0
Ga 8j 0.356 0.850 0.567
Ga 4g 0.500 0.827 0.000
Ga 4i 0.303 0.000 0.167
Ga 8j 0.474 0.363 0.184
Ga 2c 0.000 0.000 0.500
Co 4i 0.686 0.000 0.191
Ga has 6 to 10 neighbours at 2.27–2.91 Å; Co has 10 neighbours at 2.27–2.75 Å.

The relaxation of Ga13Co2 on the coarser k-mesh, printed by the script:
step   energy/eV  volume/Å³  force/(eV/Å)  pressure/GPa  cycles
   1  -171.79921    249.449        0.1381        -3.016      28
   2  -171.85964    244.493        0.1458        -1.346      39
   3  -171.89021    241.168        0.0286        -0.028      20
   4  -171.89172    241.069        0.0076         0.164      15
   5  -171.89196    241.513        0.0146         0.234      14
   6  -171.79391     250.01        0.1301        -3.106      31
   7  -171.89093    242.107         0.008        -0.286      22
   8  -171.89159    241.805        0.0048        -0.062      20

VASP's OSZICAR for Ga13Co2, on the final 6×6×5 k-mesh:
       N       E                     dE             d eps       ncg     rms          rms(c)
DAV:   1    -0.173163982089E+03   -0.17316E+03   -0.82196E+00 21368   0.481E+01    0.142E+01
DAV:   2    -0.189910503060E+03   -0.16747E+02   -0.79994E+01 22632   0.190E+02    0.363E+01
DAV:   3    -0.171676093054E+03    0.18234E+02   -0.22213E+01 22944   0.161E+02    0.104E+01
DAV:   4    -0.171879476088E+03   -0.20338E+00   -0.10855E+01 26152   0.345E+01    0.485E+00
DAV:   5    -0.171920961991E+03   -0.41486E-01   -0.60194E-01 23376   0.350E+00    0.712E+00
DAV:   6    -0.171922497929E+03   -0.15359E-02   -0.19587E-01 22288   0.455E+00    0.938E+00
DAV:   7    -0.171939523602E+03   -0.17026E-01   -0.63470E-02 25536   0.217E+00    0.111E+01
DAV:   8    -0.171933787095E+03    0.57365E-02   -0.25415E-02 22752   0.137E+00    0.110E+01
DAV:   9    -0.171964141325E+03   -0.30354E-01   -0.16044E-01 18112   0.368E+00    0.173E+01
DAV:  10    -0.171961441050E+03    0.27003E-02   -0.85746E-02 25768   0.256E+00    0.208E+01
DAV:  11    -0.171991780657E+03   -0.30340E-01   -0.29467E-02 19696   0.103E+00    0.202E+01
DAV:  12    -0.171906723056E+03    0.85058E-01   -0.12692E+00 19176   0.161E+01    0.380E+00
DAV:  13    -0.171940452141E+03   -0.33729E-01   -0.23925E-01 24424   0.321E+00    0.645E+00
DAV:  14    -0.171937055060E+03    0.33971E-02   -0.98221E-02 19712   0.249E+00    0.387E+00
DAV:  15    -0.171941312899E+03   -0.42578E-02   -0.26846E-02 25216   0.662E-01    0.337E+00
DAV:  16    -0.171944073891E+03   -0.27610E-02   -0.16974E-02 19920   0.693E-01    0.212E+00
DAV:  17    -0.171940686374E+03    0.33875E-02   -0.80093E-03 20400   0.524E-01    0.188E+00
DAV:  18    -0.171934673701E+03    0.60127E-02   -0.93579E-03 19040   0.167E+00    0.253E+00
DAV:  19    -0.171934749305E+03   -0.75605E-04   -0.54986E-03 22038   0.766E-01    0.394E+00
DAV:  20    -0.171935514296E+03   -0.76499E-03   -0.23823E-03 20848   0.262E-01    0.444E+00
DAV:  21    -0.171933808615E+03    0.17057E-02   -0.24418E-03 20744   0.771E-01    0.389E+00
DAV:  22    -0.171933337647E+03    0.47097E-03   -0.13207E-02 22000   0.174E+00    0.988E-01
DAV:  23    -0.171934028369E+03   -0.69072E-03   -0.32873E-03 22070   0.412E-01    0.957E-01
DAV:  24    -0.171934114420E+03   -0.86051E-04   -0.10096E-03 21864   0.170E-01    0.901E-01
DAV:  25    -0.171934650794E+03   -0.53637E-03   -0.24249E-03 19416   0.565E-01    0.802E-01
DAV:  26    -0.171936190028E+03   -0.15392E-02   -0.31329E-03 24368   0.396E-01    0.238E+00
DAV:  27    -0.171936416867E+03   -0.22684E-03   -0.10983E-03 18984   0.201E-01    0.258E+00
DAV:  28    -0.171936266301E+03    0.15057E-03   -0.38622E-04 16320   0.174E-01    0.261E+00
DAV:  29    -0.171936250925E+03    0.15376E-04   -0.11385E-04 14128   0.656E-02    0.262E+00
DAV:  30    -0.171936897261E+03   -0.64634E-03   -0.14243E-04 14792   0.202E-01    0.311E+00
DAV:  31    -0.171936055998E+03    0.84126E-03   -0.81769E-05 14104   0.181E-01    0.256E+00
DAV:  32    -0.171935700854E+03    0.35514E-03   -0.47364E-05 14880   0.981E-02    0.227E+00
DAV:  33    -0.171935129919E+03    0.57093E-03   -0.12020E-04 18102   0.254E-01    0.176E+00
DAV:  34    -0.171933889077E+03    0.12408E-02   -0.10026E-03 20024   0.268E-01    0.281E-01
DAV:  35    -0.171933750624E+03    0.13845E-03   -0.66345E-04 24688   0.235E-01    0.397E-01
DAV:  36    -0.171933725411E+03    0.25213E-04   -0.32609E-04 19656   0.380E-01    0.486E-01
DAV:  37    -0.171933404048E+03    0.32136E-03   -0.71605E-04 19800   0.577E-01    0.115E+00
DAV:  38    -0.171933492278E+03   -0.88231E-04   -0.31896E-04 24432   0.128E-01    0.119E+00
DAV:  39    -0.171933544152E+03   -0.51873E-04   -0.72706E-05 19008   0.108E-01    0.112E+00
DAV:  40    -0.171933686216E+03   -0.14206E-03   -0.25333E-05 13096   0.907E-02    0.842E-01
DAV:  41    -0.171933803615E+03   -0.11740E-03   -0.71040E-05 15720   0.142E-01    0.658E-01
DAV:  42    -0.171933714575E+03    0.89040E-04   -0.39181E-05 16152   0.104E-01    0.818E-01
DAV:  43    -0.171933626228E+03    0.88347E-04   -0.23552E-05 14176   0.919E-02    0.956E-01
DAV:  44    -0.171933677639E+03   -0.51411E-04   -0.10801E-05 10392   0.656E-02    0.858E-01
DAV:  45    -0.171933886196E+03   -0.20856E-03   -0.88526E-05 17992   0.167E-01    0.459E-01
DAV:  46    -0.171933934957E+03   -0.48761E-04   -0.30853E-05 13408   0.493E-02    0.360E-01
DAV:  47    -0.171933957582E+03   -0.22625E-04   -0.11176E-05 12016   0.458E-02    0.315E-01
DAV:  48    -0.171934048551E+03   -0.90969E-04   -0.17426E-05 12576   0.402E-02    0.177E-01
DAV:  49    -0.171934097163E+03   -0.48611E-04   -0.10146E-05 11286   0.387E-02    0.103E-01
DAV:  50    -0.171934157647E+03   -0.60484E-04   -0.24125E-05 11288   0.358E-02    0.146E-02
DAV:  51    -0.171934172155E+03   -0.14508E-04   -0.73219E-06 10464   0.325E-02    0.307E-02
DAV:  52    -0.171934188107E+03   -0.15952E-04   -0.25748E-06  9640   0.281E-02    0.474E-02
DAV:  53    -0.171934187861E+03    0.24581E-06   -0.17180E-06  9240   0.268E-02
   1 F= -.17193419E+03 E0= -.17192128E+03  d E =-.258114E-01

Ga11Co, as DFT relaxed it:
I4/mmm; a 8.190, b 8.190, c 12.329, α 90.0, β 90.0, γ 90.0
Ga 8h 0.683 0.683 0.000
Ga 4e 0.500 0.500 0.657
Ga 16n 0.500 0.805 0.604
Ga 16n 0.000 0.767 0.676
Co 4d 0.000 0.500 0.750
Ga has 4 to 10 neighbours at 2.37–3.00 Å; Co has 8 neighbours at 2.37–2.41 Å.

The relaxation of Ga11Co on the coarser k-mesh, printed by the script:
step   energy/eV  volume/Å³  force/(eV/Å)  pressure/GPa  cycles
   1  -270.35014    427.239        0.1237         2.766     101
   2  -270.34925    427.239        0.1258        -2.645      61
   3  -270.44079     418.75        0.1232        -1.246      33
   4  -270.49374    413.798        0.0629        -0.174      17
   5  -270.50025    412.384        0.0177         0.215      16
   6  -270.50091    413.452        0.0029        -0.134      21

VASP's OSZICAR for Ga11Co, on the final 5×5×6 k-mesh:
       N       E                     dE             d eps       ncg     rms          rms(c)
DAV:   1    -0.300589409414E+03   -0.30059E+03   -0.73769E+01 33360   0.186E+02    0.426E+01
DAV:   2    -0.385915244661E+03   -0.85326E+02   -0.58999E+02 33460   0.469E+02    0.897E+01
DAV:   3    -0.271301055224E+03    0.11461E+03   -0.67047E+01 33250   0.831E+01    0.122E+01
DAV:   4    -0.271026670129E+03    0.27439E+00   -0.15060E+01 31340   0.368E+01    0.633E+00
DAV:   5    -0.270934454191E+03    0.92216E-01   -0.18941E+00 32620   0.461E+00    0.962E+00
DAV:   6    -0.271147203429E+03   -0.21275E+00   -0.42452E-01 33950   0.333E+00    0.132E+01
DAV:   7    -0.270918388423E+03    0.22882E+00   -0.18674E-01 29530   0.280E+00    0.109E+01
DAV:   8    -0.270522381042E+03    0.39601E+00   -0.64827E-01 35140   0.797E+00    0.293E+00
DAV:   9    -0.270573919011E+03   -0.51538E-01   -0.34941E-01 26030   0.332E+00    0.671E+00
DAV:  10    -0.270581115306E+03   -0.71963E-02   -0.76943E-02 30950   0.879E-01    0.773E+00
DAV:  11    -0.270583785909E+03   -0.26706E-02   -0.46985E-02 32780   0.904E-01    0.962E+00
DAV:  12    -0.270584890305E+03   -0.11044E-02   -0.11395E-02 26680   0.294E-01    0.992E+00
DAV:  13    -0.270586170275E+03   -0.12800E-02   -0.78017E-03 32470   0.488E-01    0.105E+01
DAV:  14    -0.270587445086E+03   -0.12748E-02   -0.34690E-03 32610   0.332E-01    0.106E+01
DAV:  15    -0.270586722877E+03    0.72221E-03   -0.10978E-03 27110   0.252E-01    0.109E+01
DAV:  16    -0.270585085317E+03    0.16376E-02   -0.73501E-03 25360   0.141E+00    0.121E+01
DAV:  17    -0.270582791988E+03    0.22933E-02   -0.13219E-02 29290   0.127E+00    0.127E+01
DAV:  18    -0.270589777617E+03   -0.69856E-02   -0.14315E-02 26860   0.160E+00    0.100E+01
DAV:  19    -0.270588465539E+03    0.13121E-02   -0.11748E-02 30140   0.134E+00    0.881E+00
DAV:  20    -0.270588677920E+03   -0.21238E-03   -0.27204E-03 27120   0.254E-01    0.948E+00
DAV:  21    -0.270588384583E+03    0.29334E-03   -0.38794E-03 25440   0.779E-01    0.811E+00
DAV:  22    -0.270587085645E+03    0.12989E-02   -0.35986E-03 31630   0.757E-01    0.765E+00
DAV:  23    -0.270586855814E+03    0.22983E-03   -0.10273E-03 28700   0.136E-01    0.760E+00
DAV:  24    -0.270586538402E+03    0.31741E-03   -0.37347E-04 22710   0.102E-01    0.744E+00
DAV:  25    -0.270586335370E+03    0.20303E-03   -0.33735E-04 21110   0.330E-01    0.736E+00
DAV:  26    -0.270581140450E+03    0.51949E-02   -0.55472E-04 25210   0.432E-01    0.426E+00
DAV:  27    -0.270580073646E+03    0.10668E-02   -0.46772E-04 34710   0.228E-01    0.374E+00
DAV:  28    -0.270579514287E+03    0.55936E-03   -0.22049E-04 25580   0.136E-01    0.346E+00
DAV:  29    -0.270576742162E+03    0.27721E-02   -0.10454E-03 25800   0.298E-01    0.184E+00
DAV:  30    -0.270576460622E+03    0.28154E-03   -0.46286E-04 30030   0.107E-01    0.153E+00
DAV:  31    -0.270575864522E+03    0.59610E-03   -0.36947E-04 23020   0.142E-01    0.908E-01
DAV:  32    -0.270575762437E+03    0.10208E-03   -0.17070E-04 22670   0.873E-02    0.751E-01
DAV:  33    -0.270575193370E+03    0.56907E-03   -0.28534E-04 22380   0.167E-01    0.269E-01
DAV:  34    -0.270575063148E+03    0.13022E-03   -0.98994E-05 20340   0.695E-02    0.118E-01
DAV:  35    -0.270574946314E+03    0.11683E-03   -0.74942E-05 18500   0.690E-02    0.208E-01
DAV:  36    -0.270575134945E+03   -0.18863E-03   -0.39026E-05 17420   0.808E-02    0.538E-02
DAV:  37    -0.270575196159E+03   -0.61215E-04   -0.10810E-05 13470   0.507E-02    0.240E-02
DAV:  38    -0.270575170160E+03    0.25999E-04   -0.93940E-06 12810   0.578E-02    0.860E-03
DAV:  39    -0.270575156743E+03    0.13417E-04   -0.10884E-05 13050   0.507E-02    0.144E-02
DAV:  40    -0.270575168560E+03   -0.11817E-04   -0.62084E-06 11170   0.439E-02    0.135E-02
DAV:  41    -0.270575166956E+03    0.16046E-05   -0.56734E-06 11420   0.434E-02
   1 F= -.27057517E+03 E0= -.27055928E+03  d E =-.317741E-01

Ga5Co, as DFT relaxed it:
I4/mcm; a 6.331, b 6.331, c 9.205, α 90.0, β 90.0, γ 90.0
Ga 4c 0.500 0.500 0.500
Ga 16l 0.154 0.654 0.145
Co 4a 0.000 0.000 0.250
Ga has 2 or 9 neighbours at 2.30–2.76 Å; Co has 10 neighbours at 2.30–2.58 Å.

The relaxation of Ga5Co on the coarser k-mesh, printed by the script:
step   energy/eV  volume/Å³  force/(eV/Å)  pressure/GPa  cycles
   1   -139.0486    185.737        0.0955        -0.808      42
   2   -139.0603    184.257        0.0103         0.108      22
   3  -139.06211    184.483        0.0043        -0.014      14

VASP's OSZICAR for Ga5Co, on the final 7×7×7 k-mesh:
       N       E                     dE             d eps       ncg     rms          rms(c)
DAV:   1    -0.139165578918E+03   -0.13917E+03   -0.47875E+00 12584   0.291E+01    0.563E+00
DAV:   2    -0.140668027769E+03   -0.15024E+01   -0.66103E+00 13224   0.611E+01    0.146E+01
DAV:   3    -0.138973537439E+03    0.16945E+01   -0.29054E+00 15144   0.473E+01    0.463E+00
DAV:   4    -0.139043034249E+03   -0.69497E-01   -0.43330E-01 14584   0.305E+00    0.688E+00
DAV:   5    -0.139060999900E+03   -0.17966E-01   -0.12173E-01 15208   0.637E+00    0.925E+00
DAV:   6    -0.139062333659E+03   -0.13338E-02   -0.52072E-02 12096   0.388E+00    0.149E+01
DAV:   7    -0.139057744802E+03    0.45889E-02   -0.99375E-02 13520   0.622E+00    0.717E+00
DAV:   8    -0.139068932849E+03   -0.11188E-01   -0.20707E-01 13568   0.557E+00    0.199E+00
DAV:   9    -0.139069457480E+03   -0.52463E-03   -0.64072E-02 12416   0.332E+00    0.131E+00
DAV:  10    -0.139086491801E+03   -0.17034E-01   -0.56245E-02 11544   0.609E+00    0.599E+00
DAV:  11    -0.139071704180E+03    0.14788E-01   -0.16623E-02 12168   0.251E+00    0.206E+00
DAV:  12    -0.139070999556E+03    0.70462E-03   -0.12410E-02 15520   0.100E+00    0.764E-01
DAV:  13    -0.139071307272E+03   -0.30772E-03   -0.27453E-03 12328   0.313E-01    0.892E-01
DAV:  14    -0.139071880555E+03   -0.57328E-03   -0.21725E-03 11864   0.334E-01    0.135E+00
DAV:  15    -0.139071935441E+03   -0.54887E-04   -0.15660E-03 12408   0.603E-01    0.185E+00
DAV:  16    -0.139071013477E+03    0.92196E-03   -0.92729E-04 12208   0.462E-01    0.140E+00
DAV:  17    -0.139070386389E+03    0.62709E-03   -0.38853E-04 13064   0.380E-01    0.109E+00
DAV:  18    -0.139070145387E+03    0.24100E-03   -0.16898E-04 11704   0.446E-01    0.982E-01
DAV:  19    -0.139069523878E+03    0.62151E-03   -0.23638E-04 11784   0.423E-01    0.344E-01
DAV:  20    -0.139069527862E+03   -0.39845E-05   -0.14243E-04 13592   0.159E-01    0.328E-01
DAV:  21    -0.139069465704E+03    0.62158E-04   -0.50857E-05 10312   0.142E-01    0.237E-01
DAV:  22    -0.139069421813E+03    0.43891E-04   -0.36350E-05  9224   0.169E-01    0.163E-01
DAV:  23    -0.139069323124E+03    0.98689E-04   -0.30884E-05  8200   0.107E-01    0.903E-03
DAV:  24    -0.139069312202E+03    0.10922E-04   -0.41181E-05 11328   0.572E-02    0.487E-02
DAV:  25    -0.139069311780E+03    0.42154E-06   -0.50927E-06  6448   0.315E-02
   1 F= -.13906931E+03 E0= -.13906056E+03  d E =-.175105E-01

ZnGa5Co2, as DFT relaxed it:
P42/m; a 6.208, b 6.208, c 6.247, α 90.0, β 90.0, γ 90.0
Zn 2a 0.000 0.000 0.000
Ga 2b 0.500 0.500 0.000
Ga 8k 0.337 0.852 0.240
Co 4j 0.647 0.842 0.000
Zn has 10 neighbours at 2.40–2.80 Å; Ga has 2 or 5 neighbours at 2.31–2.73 Å; Co has 9 neighbours at 2.31–2.68 Å.

The relaxation of ZnGa5Co2 on the coarser k-mesh, printed by the script:
step   energy/eV  volume/Å³  force/(eV/Å)  pressure/GPa  cycles
   1  -185.59107    242.266        0.0324        -0.654      33
   2  -185.59504    240.744        0.0107        -0.003      25

VASP's OSZICAR for ZnGa5Co2, on the final 6×6×6 k-mesh:
       N       E                     dE             d eps       ncg     rms          rms(c)
DAV:   1     0.513039452749E+04    0.51304E+04   -0.10328E+05 27315   0.469E+03
DAV:   2     0.130672674271E+04   -0.38237E+04   -0.35926E+04 31269   0.153E+03
DAV:   3    -0.476241653061E+01   -0.13115E+04   -0.12548E+04 36351   0.826E+02
DAV:   4    -0.219260305283E+03   -0.21450E+03   -0.19873E+03 45588   0.450E+02
DAV:   5    -0.243857516206E+03   -0.24597E+02   -0.23389E+02 46014   0.182E+02
DAV:   6    -0.248776846344E+03   -0.49193E+01   -0.47667E+01 46464   0.704E+01    0.515E+01
DAV:   7    -0.199876008419E+03    0.48901E+02   -0.20907E+02 40191   0.307E+02    0.406E+01
DAV:   8    -0.184587515204E+03    0.15288E+02   -0.40380E+01 41667   0.210E+02    0.109E+01
DAV:   9    -0.185969178357E+03   -0.13817E+01   -0.17900E+01 46464   0.642E+01    0.105E+01
DAV:  10    -0.185474840511E+03    0.49434E+00   -0.44026E+00 44916   0.457E+01    0.346E+00
DAV:  11    -0.185544801444E+03   -0.69961E-01   -0.13003E+00 46464   0.103E+01    0.354E+00
DAV:  12    -0.185533163861E+03    0.11638E-01   -0.56862E-01 46437   0.129E+01    0.267E+00
DAV:  13    -0.185566961995E+03   -0.33798E-01   -0.24824E-01 46464   0.589E+00    0.415E+00
DAV:  14    -0.185577680336E+03   -0.10718E-01   -0.18274E-01 42828   0.493E+00    0.339E+00
DAV:  15    -0.185586525752E+03   -0.88454E-02   -0.11985E-01 45780   0.326E+00    0.361E+00
DAV:  16    -0.185594179126E+03   -0.76534E-02   -0.74223E-02 46464   0.262E+00    0.404E+00
DAV:  17    -0.185598959202E+03   -0.47801E-02   -0.45781E-02 46464   0.193E+00    0.481E+00
DAV:  18    -0.185602536898E+03   -0.35777E-02   -0.40087E-02 46149   0.189E+00    0.472E+00
DAV:  19    -0.185605979685E+03   -0.34428E-02   -0.28700E-02 43800   0.170E+00    0.462E+00
DAV:  20    -0.185608566290E+03   -0.25866E-02   -0.22684E-02 46275   0.127E+00    0.488E+00
DAV:  21    -0.185610287423E+03   -0.17211E-02   -0.16128E-02 44088   0.107E+00    0.510E+00
DAV:  22    -0.185610915081E+03   -0.62766E-03   -0.98147E-03 45672   0.850E-01    0.582E+00
DAV:  23    -0.185612922129E+03   -0.20070E-02   -0.10822E-02 43917   0.713E-01    0.525E+00
DAV:  24    -0.185614086409E+03   -0.11643E-02   -0.88854E-03 42963   0.763E-01    0.488E+00
DAV:  25    -0.185614903442E+03   -0.81703E-03   -0.68745E-03 40038   0.604E-01    0.501E+00
DAV:  26    -0.185615373816E+03   -0.47037E-03   -0.48024E-03 41901   0.565E-01    0.530E+00
DAV:  27    -0.185615811116E+03   -0.43730E-03   -0.35181E-03 35610   0.419E-01    0.552E+00
DAV:  28    -0.185616065377E+03   -0.25426E-03   -0.24663E-03 35943   0.392E-01    0.571E+00
DAV:  29    -0.185616282539E+03   -0.21716E-03   -0.18836E-03 30138   0.293E-01    0.586E+00
DAV:  30    -0.185616674288E+03   -0.39175E-03   -0.15259E-03 31101   0.344E-01    0.585E+00
DAV:  31    -0.185617342695E+03   -0.66841E-03   -0.20611E-03 38859   0.288E-01    0.542E+00
DAV:  32    -0.185617491125E+03   -0.14843E-03   -0.13743E-03 33540   0.326E-01    0.544E+00
DAV:  33    -0.185617580945E+03   -0.89820E-04   -0.10223E-03 29832   0.213E-01    0.545E+00
DAV:  34    -0.185617652873E+03   -0.71928E-04   -0.72268E-04 29832   0.231E-01    0.552E+00
DAV:  35    -0.185617707116E+03   -0.54243E-04   -0.50827E-04 29832   0.150E-01    0.564E+00
DAV:  36    -0.185617274588E+03    0.43253E-03   -0.10489E-03 35853   0.355E-01    0.451E+00
DAV:  37    -0.185617020938E+03    0.25365E-03   -0.80281E-04 38850   0.336E-01    0.408E+00
DAV:  38    -0.185615609332E+03    0.14116E-02   -0.65068E-04 35619   0.383E-01    0.292E+00
DAV:  39    -0.185614747427E+03    0.86191E-03   -0.47889E-04 39012   0.273E-01    0.222E+00
DAV:  40    -0.185613940976E+03    0.80645E-03   -0.28550E-04 42900   0.164E-01    0.163E+00
DAV:  41    -0.185613177024E+03    0.76395E-03   -0.12214E-04 42054   0.130E-01    0.102E+00
DAV:  42    -0.185612940517E+03    0.23651E-03   -0.66562E-05 36654   0.894E-02    0.817E-01
DAV:  43    -0.185612694287E+03    0.24623E-03   -0.53682E-05 34179   0.100E-01    0.555E-01
DAV:  44    -0.185612576320E+03    0.11797E-03   -0.32788E-05 25413   0.854E-02    0.396E-01
DAV:  45    -0.185612271667E+03    0.30465E-03   -0.13021E-04 34269   0.107E-01    0.487E-02
DAV:  46    -0.185612277564E+03   -0.58974E-05   -0.41126E-05 28383   0.793E-02    0.551E-02
DAV:  47    -0.185612281090E+03   -0.35260E-05   -0.19916E-05 24126   0.551E-02
   1 F= -.18561228E+03 E0= -.18560369E+03  d E =-.171835E-01  mag=     1.8068

Zn, as DFT relaxed it:
P63/mmc; a 2.604, b 2.604, c 4.843, α 90.0, β 90.0, γ 120.0
Zn 2c 0.333 0.667 0.250
Zn has 12 neighbours at 2.60–2.85 Å.

The relaxation of Zn on the coarser k-mesh, printed by the script:
step  energy/eV  volume/Å³  force/(eV/Å)  pressure/GPa  cycles
   1  -17.00328     28.966             0        -1.543       7
   2  -17.00461     28.389             0        -0.042      10
   3  -17.00319     28.182             0         1.445      11
   4  -17.00615     28.435             0         0.099      10

VASP's OSZICAR for Zn, on the final 15×15×7 k-mesh:
       N       E                     dE             d eps       ncg     rms          rms(c)
DAV:   1    -0.170646590798E+02   -0.17065E+02   -0.71358E-01 10224   0.214E+01    0.147E+00
DAV:   2    -0.169965380678E+02    0.68121E-01   -0.40969E-01  9984   0.193E+01    0.206E-01
DAV:   3    -0.169961151531E+02    0.42291E-03   -0.14013E-02  9248   0.351E+00    0.881E-02
DAV:   4    -0.169959216898E+02    0.19346E-03   -0.81515E-04 11712   0.557E-01    0.245E-02
DAV:   5    -0.169959323335E+02   -0.10644E-04   -0.93482E-05  8352   0.289E-01    0.388E-03
DAV:   6    -0.169959486733E+02   -0.16340E-04   -0.24525E-06 10624   0.239E-02    0.349E-04
DAV:   7    -0.169959488236E+02   -0.15032E-06   -0.70938E-08  5088   0.764E-03
   1 F= -.16995949E+02 E0= -.16995487E+02  d E =-.923947E-03

The lowest states of the two searches for ZnGa7Co, in the potential:
group  atoms  Å³/atom  meV/atom
Amm2      18    16.66       0.0
Ama2      18    16.66       0.5
Ama2      18    16.66       0.5
P21/m     18    16.67       1.9
Pm        18    16.69       3.2
Pm        18    16.69       3.2
P1        18    16.68       4.2
P1        18    16.68       4.2
P1        18    16.68       4.2
P1        18    16.68       4.2
Pm        18    16.69       4.9
P1        18    16.71       5.3

The lowest of them:
Amm2; a 7.831, b 11.212, c 6.831, α 90.0, β 90.0, γ 90.0
Zn 4d 0.000 0.346 0.362
Ga 4c 0.757 0.000 0.962
Ga 2a 0.000 0.000 0.525
Ga 8f 0.696 0.148 0.642
Ga 8f 0.809 0.849 0.285
Ga 4e 0.500 0.347 0.565
Ga 2b 0.500 0.000 0.404
Co 2a 0.000 0.000 0.149
Co 2b 0.500 0.000 0.790
Zn has 8 neighbours at 2.61–2.88 Å; Ga has 4 to 11 neighbours at 2.29–3.07 Å; Co has 9 neighbours at 2.29–2.64 Å.

The lowest states of the two searches for ZnGa15Co2, in the potential:
group  atoms  Å³/atom  meV/atom
Pm        18    16.76       0.0
P1        36    16.78       0.9
P1        36    16.77       1.5
C2/m      18    16.81       1.7
Cm        36    16.81       2.3
P1        36    16.80       3.0
P1        18    16.88      19.7
Cm        18    16.85      19.9
P-1       18    16.89      20.2
P1        36    16.89      21.8
P1        36    16.89      21.8
P1        18    16.88      22.1

The lowest of them:
Pm; a 6.557, b 7.870, c 6.591, α 90.0, β 117.5, γ 90.0
Zn 1b 0.470 0.500 0.120
Ga 2c 0.692 0.195 0.331
Ga 2c 0.990 0.193 0.035
Ga 2c 0.518 0.254 0.866
Ga 2c 0.049 0.692 0.683
Ga 1a 0.261 0.000 0.912
Ga 2c 0.347 0.307 0.386
Ga 1a 0.567 0.000 0.605
Ga 1a 0.080 0.000 0.422
Ga 1b 0.958 0.500 0.294
Ga 1b 0.773 0.500 0.801
Co 1b 0.343 0.500 0.675
Co 1a 0.693 0.000 0.035
Zn has 8 neighbours at 2.65–2.86 Å; Ga has 5 to 11 neighbours at 2.30–3.06 Å; Co has 9 neighbours at 2.30–2.65 Å.

The lowest states of the two searches for Ga7Co, in the potential:
group  atoms  Å³/atom  meV/atom
P-6m2     32    17.08       0.0
P21       16    16.38       8.6
P21       16    16.38       8.6
P1        32    16.47       8.8
C2        32    16.42       8.9
Cm        64    17.17       9.6
C2        16    16.34      11.8
C2        16    17.26      12.0
C2/c      32    16.50      12.1
I422      16    16.69      12.4
P1        32    16.79      13.7
P-1       32    16.47      14.0

The lowest of them:
P-6m2; a 8.113, b 8.113, c 9.587, α 90.0, β 90.0, γ 120.0
Ga 2h 0.333 0.667 0.734
Ga 6n 0.536 0.464 0.630
Ga 6n 0.690 0.845 0.355
Ga 6n 0.833 0.667 0.805
Ga 3j 0.123 0.877 0.000
Ga 3j 0.541 0.459 0.000
Ga 1b 0.000 0.000 0.500
Ga 1c 0.333 0.667 0.000
Co 2i 0.667 0.333 0.191
Co 2g 0.000 0.000 0.794
Ga has 6 to 11 neighbours at 2.34–3.02 Å; Co has 9 neighbours at 2.34–2.63 Å.

The lowest states of the two searches for Ga9Co, in the potential:
group  atoms  Å³/atom  meV/atom
C2        20    16.96       0.0
P2/m      20    17.20       3.6
P21       20    17.01       7.4
P21       20    17.00       7.4
P1        20    17.10       8.4
P-1       20    17.21       9.7
P-1       20    17.21       9.7
P1        20    17.10      10.2
P1        20    17.41      12.0
P-1       20    17.21      12.4
P-1       20    16.84      12.4
P21/c     40    16.93      12.5

The lowest of them:
C2; a 14.985, b 6.374, c 8.340, α 90.0, β 121.6, γ 90.0
Ga 4c 0.706 0.332 0.635
Ga 4c 0.678 0.411 0.284
Ga 4c 0.920 0.559 0.225
Ga 4c 0.632 0.020 0.380
Ga 4c 0.860 0.240 0.340
Ga 2b 0.000 0.828 0.500
Ga 4c 0.603 0.742 0.047
Ga 4c 0.531 0.620 0.299
Ga 4c 0.704 0.421 0.976
Ga 2a 0.000 0.664 0.000
Co 4c 0.683 0.093 0.120
Ga has 4 to 10 neighbours at 2.42–3.14 Å; Co has 9 neighbours at 2.42–2.69 Å.

The lowest states of the two searches for Ga11Co, in the potential:
group   atoms  Å³/atom  meV/atom
I4/mmm     24    17.80       0.0
P1         24    17.56       8.9
P-1        24    17.41       9.1
P-1        24    17.41       9.1
P-1        24    17.48      11.8
P1         24    17.71      13.0
P-1        24    17.64      14.0
P1         24    17.31      14.0
P-1        24    17.51      16.2
P1         24    17.61      18.3
P1         24    17.43      18.6
P1         24    17.42      19.9

The lowest of them:
I4/mmm; a 8.266, b 8.266, c 12.506, α 90.0, β 90.0, γ 90.0
Ga 8h 0.684 0.684 0.000
Ga 4e 0.500 0.500 0.649
Ga 16n 0.500 0.808 0.603
Ga 16n 0.000 0.768 0.678
Co 4d 0.000 0.500 0.750
Ga has 4 to 10 neighbours at 2.39–3.04 Å; Co has 8 neighbours at 2.39–2.42 Å.

The lowest states of the two searches for Ga5Co, in the potential:
group   atoms  Å³/atom  meV/atom
I4/mcm     12    15.85       0.0
I4/mcm     12    15.85       0.0
P6/mmm     24    16.87      12.1
P6/mmm     24    16.87      12.1
P-1        12    15.98      18.2
P-1        12    15.98      18.2
P42nm      24    15.94      21.2
P1         24    16.23      24.1
P1         24    16.17      24.8
P1         24    16.08      24.9
Cc         24    16.17      25.4
Pmmn       24    15.78      29.1

The lowest of them:
I4/mcm; a 6.357, b 6.357, c 9.416, α 90.0, β 90.0, γ 90.0
Ga 4c 0.500 0.500 0.500
Ga 16l 0.846 0.346 0.144
Co 4a 0.500 0.500 0.250
Ga has 9 or 10 neighbours at 2.35–2.79 Å; Co has 10 neighbours at 2.35–2.61 Å.

The lowest states of the two searches for Ga11Co2, in the potential:
group  atoms  Å³/atom  meV/atom
P2/c      26    16.42       0.0
P1        13    16.46       7.1
P2/c      26    16.46      10.4
Pc        26    16.47      11.6
Pc        26    16.50      11.9
P-1       13    16.54      13.8
P-1       13    16.54      13.8
P21/c     26    17.37      15.4
P-1       52    16.32      16.7
P-1       26    16.23      16.8
P-1       26    16.64      18.9
P1        26    17.02      19.0

The lowest of them:
P2/c; a 11.086, b 6.252, c 6.159, α 90.0, β 90.3, γ 90.0
Ga 4g 0.097 0.920 0.410
Ga 4g 0.087 0.606 0.096
Ga 4g 0.778 0.727 0.763
Ga 4g 0.707 0.305 0.699
Ga 4g 0.602 0.087 0.079
Ga 2b 0.500 0.500 0.000
Co 2e 0.000 0.751 0.750
Co 2f 0.500 0.782 0.250
Ga has 2 to 9 neighbours at 2.34–2.91 Å; Co has 8 or 10 neighbours at 2.34–2.62 Å.

The lowest states of the two searches for Ga13Co2, in the potential:
group   atoms  Å³/atom  meV/atom
C2/m       15    16.63       0.0
C2/m       15    16.63       0.0
Immm       15    16.33       5.8
I4/mmm     15    16.33       5.8
P-1        15    16.65      11.0
P-1        15    16.65      11.0
P-1        15    16.48      13.7
P-1        15    16.48      13.7
P1         15    16.63      16.0
P1         15    16.88      16.4
C2         15    16.88      16.6
C2/m       15    16.41      17.2

The lowest of them:
C2/m; a 6.715, b 11.514, c 7.174, α 90.0, β 115.9, γ 90.0
Ga 8j 0.357 0.850 0.571
Ga 4g 0.500 0.827 0.000
Ga 4i 0.298 0.000 0.163
Ga 8j 0.474 0.361 0.185
Ga 2c 0.000 0.000 0.500
Co 4i 0.684 0.000 0.193
Ga has 6 to 10 neighbours at 2.30–2.93 Å; Co has 10 neighbours at 2.30–2.79 Å.
